# A search under pressure: TiXeO3

DFT here is VASP in r²SCAN+rVV10.

S394 at 5 GPa, as DFT relaxed it:
P-1; a 3.710, b 5.981, c 15.319, α 95.6, β 95.2, γ 90.0
Ti 2i 0.723 0.357 0.928
Ti 2i 0.724 0.857 0.928
Xe 2i 0.725 0.741 0.463
Xe 2i 0.255 0.798 0.693
O 2i 0.302 0.409 0.139
O 2i 0.698 0.090 0.861
O 2i 0.762 0.633 0.033
O 2i 0.120 0.314 0.757
O 2i 0.167 0.697 0.287
O 2i 0.762 0.133 0.033
Ti has 6 O at 1.81–2.18 Å; O–O contacts of 1.21 Å; Ti–Ti contacts of 2.99 Å.

VASP's OSZICAR for S394 at 5 GPa, and the stress from its OUTCAR, to which the script adds a correction for the finite basis (the Pulay stress):
       N       E                     dE             d eps       ncg     rms          rms(c)
DAV:   1     0.299524003930E+04    0.29952E+04   -0.72232E+04 12256   0.173E+03
DAV:   2     0.326861932885E+03   -0.26684E+04   -0.25196E+04 18403   0.996E+02
DAV:   3    -0.266473168366E+03   -0.59334E+03   -0.56220E+03 21360   0.524E+02
DAV:   4    -0.351216215251E+03   -0.84743E+02   -0.81363E+02 22128   0.238E+02
DAV:   5    -0.359933313095E+03   -0.87171E+01   -0.84858E+01 21984   0.778E+01
DAV:   6    -0.361027345957E+03   -0.10940E+01   -0.10701E+01 22144   0.247E+01    0.355E+01
DAV:   7    -0.270032422339E+03    0.90995E+02   -0.26283E+01 20760   0.569E+01    0.212E+01
DAV:   8    -0.265632186523E+03    0.44002E+01   -0.91258E+01 21664   0.739E+01    0.246E+01
DAV:   9    -0.262398366846E+03    0.32338E+01   -0.15876E+01 20715   0.483E+01    0.121E+01
DAV:  10    -0.262944604994E+03   -0.54624E+00   -0.12334E+01 21712   0.374E+01    0.913E+00
DAV:  11    -0.261251942953E+03    0.16927E+01   -0.23541E+00 21272   0.169E+01    0.378E+00
DAV:  12    -0.261114758426E+03    0.13718E+00   -0.14925E+00 21384   0.102E+01    0.216E+00
DAV:  13    -0.261108425359E+03    0.63331E-02   -0.28202E-01 20936   0.539E+00    0.722E-01
DAV:  14    -0.261107282880E+03    0.11425E-02   -0.19913E-02 21288   0.191E+00    0.659E-01
DAV:  15    -0.261105074975E+03    0.22079E-02   -0.47565E-02 22152   0.298E+00    0.746E-01
DAV:  16    -0.261094549153E+03    0.10526E-01   -0.11039E-02 21824   0.139E+00    0.328E-01
DAV:  17    -0.261092413526E+03    0.21356E-02   -0.64371E-03 20936   0.504E-01    0.197E-01
DAV:  18    -0.261088396225E+03    0.40173E-02   -0.13262E-03 21144   0.342E-01    0.192E-01
DAV:  19    -0.261086684435E+03    0.17118E-02   -0.18773E-03 21536   0.372E-01    0.208E-01
DAV:  20    -0.261085684472E+03    0.99996E-03   -0.48693E-04 19584   0.142E-01    0.203E-01
DAV:  21    -0.261085791513E+03   -0.10704E-03   -0.58945E-05 15224   0.643E-02    0.204E-01
DAV:  22    -0.261084265119E+03    0.15264E-02   -0.13595E-04 17192   0.131E-01    0.190E-01
DAV:  23    -0.261080211172E+03    0.40539E-02   -0.16471E-03 20536   0.402E-01    0.135E-01
DAV:  24    -0.261078837946E+03    0.13732E-02   -0.17616E-03 20496   0.226E-01    0.109E-01
DAV:  25    -0.261077236105E+03    0.16018E-02   -0.53347E-04 20664   0.269E-01    0.742E-02
DAV:  26    -0.261075540445E+03    0.16957E-02   -0.25693E-03 20624   0.436E-01    0.302E-02
DAV:  27    -0.261075623805E+03   -0.83360E-04   -0.24020E-03 17984   0.205E-01    0.320E-02
DAV:  28    -0.261075562801E+03    0.61004E-04   -0.13381E-04 16488   0.107E-01    0.237E-02
DAV:  29    -0.261075551617E+03    0.11184E-04   -0.11515E-04 17376   0.697E-02    0.210E-02
DAV:  30    -0.261075551588E+03    0.29093E-07   -0.20280E-05 11192   0.394E-02
   1 F= -.26107555E+03 E0= -.26107555E+03  d E =-.116560E-56  mag=     3.9999
  in kB      44.69999    45.15282    44.90151     0.00250    -0.01811     0.09126
  external pressure =       44.92 kB  Pullay stress =        0.00 kB

P1 at 5 GPa, as DFT relaxed it:
Cm; a 30.047, b 6.002, c 3.731, α 90.0, β 92.8, γ 90.0
Ti 2a 0.073 0.000 0.221
Ti 4b 0.145 0.750 0.749
Ti 2a 0.072 0.500 0.221
Xe 2a 0.466 0.000 0.679
Xe 2a 0.355 0.000 0.134
Xe 2a 0.435 0.500 0.167
Xe 2a 0.323 0.500 0.620
O 2a 0.092 0.000 0.729
O 4b 0.039 0.248 0.208
O 4b 0.252 0.769 0.045
O 4b 0.125 0.749 0.242
O 2a 0.178 0.000 0.765
O 4b 0.232 0.753 0.314
O 2a 0.092 0.500 0.728
O 2a 0.178 0.500 0.767
Ti has 6 O at 1.80–2.18 Å; O–O contacts of 1.21 Å; Ti–Ti contacts of 3.00 Å.

VASP's OSZICAR for P1 at 5 GPa, and the stress from its OUTCAR, to which the script adds a correction for the finite basis (the Pulay stress):
       N       E                     dE             d eps       ncg     rms          rms(c)
DAV:   1     0.300119652063E+04    0.30012E+04   -0.72218E+04 10528   0.173E+03
DAV:   2     0.327568117912E+03   -0.26736E+04   -0.25253E+04 15615   0.988E+02
DAV:   3    -0.266012920069E+03   -0.59358E+03   -0.56235E+03 18288   0.517E+02
DAV:   4    -0.350873233435E+03   -0.84860E+02   -0.81631E+02 18896   0.240E+02
DAV:   5    -0.359843373697E+03   -0.89701E+01   -0.87266E+01 18944   0.796E+01
DAV:   6    -0.360996616409E+03   -0.11532E+01   -0.11265E+01 18912   0.247E+01    0.356E+01
DAV:   7    -0.269778308381E+03    0.91218E+02   -0.26551E+01 17816   0.569E+01    0.213E+01
DAV:   8    -0.265429153770E+03    0.43492E+01   -0.91660E+01 18600   0.743E+01    0.251E+01
DAV:   9    -0.262146762100E+03    0.32824E+01   -0.16469E+01 17784   0.484E+01    0.123E+01
DAV:  10    -0.262270907449E+03   -0.12415E+00   -0.10997E+01 18472   0.349E+01    0.838E+00
DAV:  11    -0.260808086592E+03    0.14628E+01   -0.23842E+00 18368   0.177E+01    0.278E+00
DAV:  12    -0.260828265164E+03   -0.20179E-01   -0.82655E-01 18000   0.683E+00    0.174E+00
DAV:  13    -0.260830688167E+03   -0.24230E-02   -0.17358E-01 17792   0.386E+00    0.626E-01
DAV:  14    -0.260829827168E+03    0.86100E-03   -0.17624E-02 18280   0.170E+00    0.602E-01
DAV:  15    -0.260821219373E+03    0.86078E-02   -0.28107E-02 18840   0.253E+00    0.575E-01
DAV:  16    -0.260815264191E+03    0.59552E-02   -0.70063E-03 18200   0.112E+00    0.293E-01
DAV:  17    -0.260812931326E+03    0.23329E-02   -0.55787E-03 17896   0.513E-01    0.252E-01
DAV:  18    -0.260806847464E+03    0.60839E-02   -0.15565E-03 18456   0.440E-01    0.220E-01
DAV:  19    -0.260803879554E+03    0.29679E-02   -0.22091E-03 18704   0.345E-01    0.245E-01
DAV:  20    -0.260801615264E+03    0.22643E-02   -0.98928E-04 15968   0.204E-01    0.234E-01
DAV:  21    -0.260800900535E+03    0.71473E-03   -0.30612E-04 15480   0.991E-02    0.225E-01
DAV:  22    -0.260800982259E+03   -0.81724E-04   -0.24230E-05 10872   0.491E-02    0.226E-01
DAV:  23    -0.260796812578E+03    0.41697E-02   -0.11929E-03 17960   0.364E-01    0.194E-01
DAV:  24    -0.260794179951E+03    0.26326E-02   -0.19218E-03 17288   0.350E-01    0.143E-01
DAV:  25    -0.260792942176E+03    0.12378E-02   -0.11828E-03 17560   0.231E-01    0.112E-01
DAV:  26    -0.260791788382E+03    0.11538E-02   -0.36169E-04 16864   0.230E-01    0.827E-02
DAV:  27    -0.260791118276E+03    0.67011E-03   -0.93572E-04 16992   0.206E-01    0.678E-02
DAV:  28    -0.260790873857E+03    0.24442E-03   -0.58313E-04 17544   0.156E-01    0.392E-02
DAV:  29    -0.260790735054E+03    0.13880E-03   -0.60266E-05 13328   0.877E-02    0.295E-02
DAV:  30    -0.260790627864E+03    0.10719E-03   -0.15590E-04 15984   0.946E-02    0.190E-02
DAV:  31    -0.260790597943E+03    0.29921E-04   -0.10540E-04 13512   0.665E-02    0.153E-02
DAV:  32    -0.260790589231E+03    0.87119E-05   -0.19163E-05  9600   0.392E-02    0.137E-02
DAV:  33    -0.260790585977E+03    0.32549E-05   -0.12774E-05  8448   0.289E-02
   1 F= -.26079059E+03 E0= -.26079059E+03  d E =-.232643E-14  mag=     4.0002
  in kB      45.82845    45.58569    45.41277     0.00000    -0.00000    -0.04472
  external pressure =       45.61 kB  Pullay stress =        0.00 kB

P3 at 5 GPa, as DFT relaxed it:
P1; a 3.730, b 5.976, c 15.446, α 100.0, β 92.8, γ 90.0
Ti 0.202 0.092 0.966
Ti 0.731 0.406 0.107
Ti 0.202 0.592 0.965
Ti 0.731 0.906 0.108
Xe 0.140 0.970 0.693
Xe 0.658 0.497 0.753
Xe 0.138 0.395 0.531
Xe 0.286 0.002 0.322
O 0.188 0.814 0.898
O 0.744 0.685 0.174
O 0.840 0.870 0.482
O 0.223 0.390 0.069
O 0.626 0.509 0.347
O 0.710 0.109 0.003
O 0.188 0.310 0.898
O 0.744 0.188 0.174
O 0.937 0.509 0.329
O 0.223 0.888 0.070
O 0.548 0.873 0.513
O 0.710 0.610 0.003
Ti has 6 O at 1.80–2.18 Å; O–O contacts of 1.21 Å; Ti–Ti contacts of 2.99 Å.

VASP's OSZICAR for P3 at 5 GPa, and the stress from its OUTCAR, to which the script adds a correction for the finite basis (the Pulay stress):
       N       E                     dE             d eps       ncg     rms          rms(c)
DAV:   1     0.297324773892E+04    0.29732E+04   -0.72170E+04 12320   0.173E+03
DAV:   2     0.317640134252E+03   -0.26556E+04   -0.25086E+04 18319   0.988E+02
DAV:   3    -0.266557444294E+03   -0.58420E+03   -0.55331E+03 21408   0.517E+02
DAV:   4    -0.350770173725E+03   -0.84213E+02   -0.80632E+02 22000   0.237E+02
DAV:   5    -0.359835428579E+03   -0.90653E+01   -0.87933E+01 22016   0.801E+01
DAV:   6    -0.361039600988E+03   -0.12042E+01   -0.11766E+01 22112   0.248E+01    0.356E+01
DAV:   7    -0.269906654409E+03    0.91133E+02   -0.26623E+01 20832   0.567E+01    0.212E+01
DAV:   8    -0.265449119691E+03    0.44575E+01   -0.91248E+01 21704   0.745E+01    0.251E+01
DAV:   9    -0.262297533962E+03    0.31516E+01   -0.19207E+01 20544   0.486E+01    0.123E+01
DAV:  10    -0.262845741327E+03   -0.54821E+00   -0.12722E+01 21656   0.383E+01    0.921E+00
DAV:  11    -0.261206898267E+03    0.16388E+01   -0.22635E+00 21256   0.161E+01    0.431E+00
DAV:  12    -0.260950426300E+03    0.25647E+00   -0.14863E+00 21344   0.105E+01    0.172E+00
DAV:  13    -0.260977171350E+03   -0.26745E-01   -0.30839E-01 22056   0.462E+00    0.862E-01
DAV:  14    -0.260971918007E+03    0.52533E-02   -0.18866E-02 21680   0.192E+00    0.614E-01
DAV:  15    -0.260979083254E+03   -0.71652E-02   -0.65361E-02 22144   0.311E+00    0.951E-01
DAV:  16    -0.260962118449E+03    0.16965E-01   -0.19838E-02 22008   0.188E+00    0.331E-01
DAV:  17    -0.260960510994E+03    0.16075E-02   -0.98606E-03 21288   0.584E-01    0.178E-01
DAV:  18    -0.260957479950E+03    0.30310E-02   -0.18870E-03 21480   0.383E-01    0.192E-01
DAV:  19    -0.260956239222E+03    0.12407E-02   -0.14593E-03 21432   0.313E-01    0.190E-01
DAV:  20    -0.260955118936E+03    0.11203E-02   -0.60047E-04 18936   0.192E-01    0.190E-01
DAV:  21    -0.260953776767E+03    0.13422E-02   -0.34333E-04 18384   0.189E-01    0.165E-01
DAV:  22    -0.260952124682E+03    0.16521E-02   -0.55148E-04 20392   0.315E-01    0.101E-01
DAV:  23    -0.260951706065E+03    0.41862E-03   -0.55316E-04 19312   0.125E-01    0.883E-02
DAV:  24    -0.260951734270E+03   -0.28205E-04   -0.44286E-05 15096   0.544E-02    0.886E-02
DAV:  25    -0.260951639480E+03    0.94790E-04   -0.25558E-06  8088   0.366E-02    0.842E-02
DAV:  26    -0.260950933681E+03    0.70580E-03   -0.23331E-04 18544   0.151E-01    0.735E-02
DAV:  27    -0.260950465196E+03    0.46849E-03   -0.40993E-04 19656   0.149E-01    0.655E-02
DAV:  28    -0.260950262048E+03    0.20315E-03   -0.20786E-04 17888   0.879E-02    0.585E-02
DAV:  29    -0.260950119065E+03    0.14298E-03   -0.15769E-05 11040   0.586E-02    0.524E-02
DAV:  30    -0.260949739346E+03    0.37972E-03   -0.29382E-04 19384   0.163E-01    0.337E-02
DAV:  31    -0.260949640381E+03    0.98966E-04   -0.29205E-04 18912   0.108E-01    0.225E-02
DAV:  32    -0.260949583159E+03    0.57222E-04   -0.59033E-05 13808   0.793E-02    0.148E-02
DAV:  33    -0.260949561900E+03    0.21259E-04   -0.63831E-05 15104   0.582E-02    0.813E-03
DAV:  34    -0.260949563882E+03   -0.19824E-05   -0.26748E-05 11872   0.370E-02
   1 F= -.26094956E+03 E0= -.26094956E+03  d E =-.638771E-14  mag=     4.0001
  in kB      45.07294    45.24035    45.29688    -0.04046     0.00652    -0.04271
  external pressure =       45.20 kB  Pullay stress =        0.00 kB

S83 at 5 GPa, as DFT relaxed it:
P1; a 4.736, b 9.435, c 16.464, α 97.5, β 97.1, γ 102.5
Ti 0.507 0.708 0.427
Ti 0.009 0.958 0.427
Ti 0.083 0.748 0.564
Ti 0.583 0.497 0.563
Ti 0.509 0.209 0.427
Ti 0.008 0.458 0.428
Ti 0.084 0.247 0.563
Ti 0.585 0.998 0.563
Xe 0.852 0.380 0.087
Xe 0.595 0.013 0.939
Xe 0.242 0.327 0.903
Xe 0.730 0.073 0.215
Xe 0.499 0.694 0.052
Xe 0.363 0.634 0.776
Xe 0.984 0.954 0.765
Xe 0.110 0.753 0.226
O 0.199 0.107 0.079
O 0.739 0.343 0.757
O 0.374 0.890 0.627
O 0.781 0.094 0.464
O 0.814 0.862 0.526
O 0.228 0.064 0.363
O 0.311 0.611 0.527
O 0.718 0.816 0.363
O 0.864 0.641 0.628
O 0.278 0.843 0.465
O 0.567 0.225 0.750
O 0.130 0.975 0.073
O 0.528 0.481 0.242
O 0.894 0.600 0.912
O 0.370 0.389 0.627
O 0.779 0.595 0.465
O 0.814 0.362 0.526
O 0.224 0.562 0.364
O 0.313 0.111 0.526
O 0.722 0.317 0.364
O 0.868 0.143 0.627
O 0.278 0.343 0.464
O 0.964 0.732 0.917
O 0.356 0.363 0.234
Ti has 6 O at 1.80–2.18 Å; O–O contacts of 1.21 Å; Ti–Ti contacts of 2.95–2.97 Å.

VASP's OSZICAR for S83 at 5 GPa, and the stress from its OUTCAR, to which the script adds a correction for the finite basis (the Pulay stress):
       N       E                     dE             d eps       ncg     rms          rms(c)
DAV:   1     0.611546302141E+04    0.61155E+04   -0.14266E+05 13912   0.175E+03
DAV:   2     0.871930876428E+03   -0.52435E+04   -0.48936E+04 19596   0.998E+02
DAV:   3    -0.473848955401E+03   -0.13458E+04   -0.12688E+04 24104   0.570E+02
DAV:   4    -0.690182675921E+03   -0.21633E+03   -0.20798E+03 24328   0.261E+02
DAV:   5    -0.716898004494E+03   -0.26715E+02   -0.26014E+02 24744   0.928E+01
DAV:   6    -0.720968804303E+03   -0.40708E+01   -0.39648E+01 24392   0.289E+01    0.501E+01
DAV:   7    -0.539965077484E+03    0.18100E+03   -0.57293E+01 22808   0.592E+01    0.302E+01
DAV:   8    -0.531316302023E+03    0.86488E+01   -0.20557E+02 23864   0.780E+01    0.347E+01
DAV:   9    -0.523777561826E+03    0.75387E+01   -0.43731E+01 22760   0.631E+01    0.142E+01
DAV:  10    -0.525522709982E+03   -0.17451E+01   -0.23072E+01 23448   0.304E+01    0.122E+01
DAV:  11    -0.522566879180E+03    0.29558E+01   -0.51771E+00 24168   0.188E+01    0.436E+00
DAV:  12    -0.522457184737E+03    0.10969E+00   -0.23631E+00 23920   0.903E+00    0.239E+00
DAV:  13    -0.522487203242E+03   -0.30019E-01   -0.43558E-01 24104   0.397E+00    0.132E+00
DAV:  14    -0.522477119038E+03    0.10084E-01   -0.28319E-02 24312   0.151E+00    0.103E+00
DAV:  15    -0.522472906459E+03    0.42126E-02   -0.13498E-01 24232   0.313E+00    0.112E+00
DAV:  16    -0.522452546144E+03    0.20360E-01   -0.29172E-02 23680   0.165E+00    0.413E-01
DAV:  17    -0.522450482612E+03    0.20635E-02   -0.95341E-03 24768   0.449E-01    0.224E-01
DAV:  18    -0.522444934102E+03    0.55485E-02   -0.56241E-03 23856   0.447E-01    0.213E-01
DAV:  19    -0.522443217720E+03    0.17164E-02   -0.36042E-03 22928   0.294E-01    0.215E-01
DAV:  20    -0.522441573260E+03    0.16445E-02   -0.83140E-04 20824   0.177E-01    0.199E-01
DAV:  21    -0.522439700088E+03    0.18732E-02   -0.80209E-04 20216   0.179E-01    0.178E-01
DAV:  22    -0.522436493634E+03    0.32065E-02   -0.23660E-03 22832   0.433E-01    0.796E-02
DAV:  23    -0.522436091899E+03    0.40174E-03   -0.38787E-03 22632   0.247E-01    0.428E-02
DAV:  24    -0.522435776753E+03    0.31515E-03   -0.44597E-04 19720   0.198E-01    0.236E-02
DAV:  25    -0.522435832382E+03   -0.55629E-04   -0.10399E-03 20560   0.119E-01    0.263E-02
DAV:  26    -0.522435842089E+03   -0.97070E-05   -0.43629E-05 13888   0.476E-02
   1 F= -.52243584E+03 E0= -.52243584E+03  d E =-.159309E-29  mag=     7.9996
  in kB      45.71799    45.62803    45.67706    -0.08410    -0.00669    -0.03269
  external pressure =       45.67 kB  Pullay stress =        0.00 kB

Xe at 5 GPa, as DFT relaxed it:
P63/mmc; a 3.840, b 3.840, c 6.273, α 90.0, β 90.0, γ 120.0
Xe 2c 0.333 0.667 0.250
.

VASP's OSZICAR for Xe at 5 GPa, and the stress from its OUTCAR, to which the script adds a correction for the finite basis (the Pulay stress):
       N       E                     dE             d eps       ncg     rms          rms(c)
DAV:   1    -0.464928160102E+02   -0.46493E+02   -0.40888E-01  3744   0.211E+00    0.616E-01
DAV:   2    -0.464923344196E+02    0.48159E-03   -0.66240E-03  5312   0.263E-01    0.400E-01
DAV:   3    -0.464923949244E+02   -0.60505E-04   -0.21593E-03  4240   0.129E-01    0.327E-02
DAV:   4    -0.464923830663E+02    0.11858E-04   -0.11575E-04  5200   0.284E-02    0.265E-02
DAV:   5    -0.464923903578E+02   -0.72915E-05   -0.74595E-06  4672   0.105E-02    0.186E-03
DAV:   6    -0.464923900173E+02    0.34051E-06   -0.84615E-08  4224   0.101E-03
   1 F= -.46492390E+02 E0= -.46492390E+02  d E =-.128854E-14
  in kB      49.85751    49.85751    49.84554     0.00000     0.00000     0.00000
  external pressure =       49.85 kB  Pullay stress =        0.00 kB

O at 5 GPa, as DFT relaxed it:
R-3m; a 2.916, b 2.916, c 10.120, α 90.0, β 90.0, γ 120.0
O 6c 0.667 0.333 0.893
O–O contacts of 1.21 Å.

VASP's OSZICAR for O at 5 GPa, and the stress from its OUTCAR, to which the script adds a correction for the finite basis (the Pulay stress):
       N       E                     dE             d eps       ncg     rms          rms(c)
DAV:   1     0.119155494795E+03    0.11916E+03   -0.66949E+03 74519   0.712E+02
DAV:   2    -0.842860977714E+01   -0.12758E+03   -0.10779E+03 85304   0.333E+02
DAV:   3    -0.157160939174E+02   -0.72875E+01   -0.71614E+01108529   0.809E+01
DAV:   4    -0.158226574492E+02   -0.10656E+00   -0.10648E+00 96696   0.118E+01
DAV:   5    -0.158249535269E+02   -0.22961E-02   -0.22958E-02105852   0.190E+00
DAV:   6    -0.158250161328E+02   -0.62606E-04   -0.62603E-04 99597   0.313E-01    0.593E+00
DAV:   7    -0.114479432298E+02    0.43771E+01   -0.71945E-01 96009   0.126E+01    0.424E+00
DAV:   8    -0.115424883980E+02   -0.94545E-01   -0.25484E-01114703   0.528E+00    0.213E+00
DAV:   9    -0.115101890863E+02    0.32299E-01   -0.12087E-01110266   0.346E+00    0.102E+00
DAV:  10    -0.115316577274E+02   -0.21469E-01   -0.29501E-02 99040   0.205E+00    0.332E-01
DAV:  11    -0.115323928146E+02   -0.73509E-03   -0.23326E-03103914   0.533E-01    0.127E-01
DAV:  12    -0.115324303772E+02   -0.37563E-04   -0.29955E-04 97115   0.225E-01    0.709E-02
DAV:  13    -0.115325534020E+02   -0.12302E-03   -0.12300E-04 89401   0.114E-01    0.131E-02
DAV:  14    -0.115325557506E+02   -0.23486E-05   -0.69939E-06109881   0.234E-02    0.741E-03
DAV:  15    -0.115325560800E+02   -0.32940E-06   -0.51616E-06104062   0.241E-02
   1 F= -.11532556E+02 E0= -.11532556E+02  d E =-.760128E-19  mag=     2.0001
  in kB      45.19120    45.19120    45.14079    -0.00000    -0.00000    -0.00000
  external pressure =       45.17 kB  Pullay stress =        0.00 kB

TiO2 at 5 GPa, as DFT relaxed it:
Pbcn; a 4.506, b 5.452, c 4.856, α 90.0, β 90.0, γ 90.0
Ti 4c 0.500 0.676 0.750
O 8d 0.730 0.616 0.080
Ti has 6 O at 1.86–2.07 Å.

VASP's OSZICAR for TiO2 at 5 GPa, and the stress from its OUTCAR, to which the script adds a correction for the finite basis (the Pulay stress):
       N       E                     dE             d eps       ncg     rms          rms(c)
DAV:   1    -0.146824227105E+03   -0.14682E+03   -0.22098E+00  7760   0.196E+01    0.427E+00
DAV:   2    -0.146496943447E+03    0.32728E+00   -0.73440E-01  8160   0.172E+01    0.235E+00
DAV:   3    -0.146417469330E+03    0.79474E-01   -0.99748E-02  8208   0.582E+00    0.491E-01
DAV:   4    -0.146417219577E+03    0.24975E-03   -0.16321E-02  7888   0.968E-01    0.113E-01
DAV:   5    -0.146416990218E+03    0.22936E-03   -0.11560E-03  8032   0.336E-01    0.665E-02
DAV:   6    -0.146417011637E+03   -0.21420E-04   -0.64668E-05  7184   0.593E-02    0.114E-02
DAV:   7    -0.146417006871E+03    0.47662E-05   -0.47997E-06  3600   0.359E-02    0.492E-03
DAV:   8    -0.146417005692E+03    0.11791E-05   -0.25028E-06  3456   0.345E-02
   1 F= -.14641701E+03 E0= -.14641701E+03  d E =-.107585E-44
  in kB      37.61028    37.76078    37.30095     0.00000     0.00000     0.00000
  external pressure =       37.56 kB  Pullay stress =        0.00 kB
